# Thermodynamic integration for F1-1: Ba3Sr2PbSe6O18

Its self-consistent runs, the preliminary ones and those for corrections included. Energies and band edges depend on the cutoff and k-points, and different programs and functionals share no zero
| Program | Functional | Cutoff (eV) | Cell | Å³/atom | k-points | Energy (eV) | Pressure (GPa) | Largest force (eV/Å) |
| --- | --- | --- | --- | --- | --- | --- | --- | --- |
| VASP | r2scan+rvv10 | 600 | Ba6Sr4Pb2Se12O36 | 16.170 | 7 | −848.33304 | 0.012 | 0.0439 |
| VASP | r2scan+rvv10 | 600 | Ba12Sr8Pb4Se24O72 | 21.876 | 3 | −1634.97043 | −1.314 | 8.3804 |
| VASP | r2scan+rvv10 | 600 | Ba12Sr8Pb4Se24O72 | 20.235 | 3 | −1653.03075 | −1.460 | 5.9072 |
| VASP | r2scan+rvv10 | 600 | Ba12Sr8Pb4Se24O72 | 22.974 | 3 | −1624.54225 | −0.315 | 13.4183 |
| VASP | r2scan+rvv10 | 600 | Ba12Sr8Pb4Se24O72 | 16.431 | 3 | −1689.74725 | 0.163 | 3.9762 |
| VASP | r2scan+rvv10 | 600 | Ba12Sr8Pb4Se24O72 | 27.658 | 3 | −1602.24984 | −2.447 | 9.8585 |
| VASP | r2scan+rvv10 | 600 | Ba12Sr8Pb4Se24O72 | 27.304 | 3 | −1606.65633 | −1.893 | 9.4098 |
| VASP | r2scan+rvv10 | 600 | Ba12Sr8Pb4Se24O72 | 18.918 | 3 | −1659.99207 | −0.543 | 7.5335 |
| VASP | r2scan+rvv10 | 600 | Ba12Sr8Pb4Se24O72 | 17.586 | 3 | −1674.88916 | −1.463 | 5.9005 |
| VASP | r2scan+rvv10 | 600 | Ba12Sr8Pb4Se24O72 | 26.020 | 3 | −1613.16559 | −2.704 | 8.7283 |
| VASP | r2scan+rvv10 | 600 | Ba12Sr8Pb4Se24O72 | 18.237 | 3 | −1674.87500 | −1.934 | 8.3780 |
| VASP | r2scan+rvv10 | 600 | Ba12Sr8Pb4Se24O72 | 17.055 | 3 | −1687.50614 | −0.777 | 3.2425 |
| VASP | r2scan+rvv10 | 600 | Ba12Sr8Pb4Se24O72 | 17.147 | 3 | −1683.81292 | −1.286 | 4.3217 |
| VASP | r2scan+rvv10 | 600 | Ba12Sr8Pb4Se24O72 | 22.463 | 3 | −1623.03077 | −1.485 | 6.9964 |
